# A search for the whole electrode reaction for F1-1: K2Rb2AgHgAs6S18

Its self-consistent runs, the preliminary ones and those for corrections included. Energies and band edges depend on the cutoff and k-points, and different programs and functionals share no zero
| Program | Functional | Cutoff (eV) | Cell | Å³/atom | k-points | Energy (eV) | Pressure (GPa) | Largest force (eV/Å) |
| --- | --- | --- | --- | --- | --- | --- | --- | --- |
| VASP | r2scan+rvv10 (spin) | 500 | As8S12 | 26.136 | 6 | −211.59568 |  | 0.0709 |
| VASP | r2scan+rvv10 | 600 | As8S12 | 23.637 | 4 | −211.76065 | 0.006 | 0.0244 |
| VASP | r2scan+rvv10 | 600 | As8S12 | 23.519 | 5 | −211.80854 | −0.007 | 0.0066 |
| VASP | r2scan+rvv10 | 600 | As8S12 | 23.519 | 20 | −211.80899 | 0.052 | 0.0369 |
| VASP | r2scan+rvv10 (spin) | 500 | Hg3S3 | 25.115 | 7 | −170.94647 |  | 0.0674 |
| VASP | r2scan+rvv10 | 600 | Hg3S3 | 23.962 | 7 | −170.99337 | 0.068 | 0.0018 |
| VASP | r2scan+rvv10 | 600 | Hg3S3 | 23.962 | 28 | −171.01184 | 0.075 | 0.0228 |
| VASP | r2scan+rvv10 (spin) | 500 | Rb2As2S6 | 28.614 | 9 | −113.69301 |  | 0.1272 |
| VASP | r2scan+rvv10 | 600 | Rb2As2S6 | 27.460 | 8 | −113.73956 | 0.012 | 0.0225 |
| VASP | r2scan+rvv10 | 600 | Rb2As2S6 | 27.460 | 26 | −113.73979 | 0.043 | 0.0230 |
| VASP | r2scan+rvv10 (spin) | 500 | K2As2S6 | 27.230 | 9 | −98.10953 |  | 0.1122 |
| VASP | r2scan+rvv10 | 600 | K2As2S6 | 25.953 | 7 | −98.15099 | 0.064 | 0.0194 |
| VASP | r2scan+rvv10 | 600 | K2As2S6 | 25.953 | 30 | −98.16783 | 0.104 | 0.0460 |
| VASP | r2scan+rvv10 (spin) | 500 | Rb8Ag4As12S24 | 28.082 | 3 | −589.86601 |  | 0.1199 |
| VASP | r2scan+rvv10 | 600 | Rb8Ag4As12S24 | 26.304 | 3 | −590.27445 | 0.005 | 0.0141 |
| VASP | r2scan+rvv10 | 600 | Rb8Ag4As12S24 | 26.304 | 8 | −590.27213 | 0.047 | 0.0214 |
| VASP | r2scan+rvv10 (spin) | 500 | Li16Ag10 | 16.644 | 4 | −255.78472 |  | 0.0268 |
| VASP | r2scan+rvv10 | 600 | Li16Ag10 | 16.288 | 4 | −256.07213 | 0.004 | 0.0158 |
| VASP | r2scan+rvv10 (spin) | 500 | Li16Ag10 | 16.288 | 8 | −255.66949 |  | 0.0608 |
| VASP | r2scan+rvv10 | 500 | Li16Ag10 | 16.288 | 8 | −255.66948 |  | 0.0631 |
| VASP | r2scan+rvv10 | 600 | Li16Ag10 | 16.288 | 10 | −255.95654 | 0.004 | 0.0564 |
| VASP | r2scan+rvv10 (spin) | 500 | Li6As2 | 15.905 | 10 | −59.47556 |  | 0.0270 |
| VASP | r2scan+rvv10 | 600 | Li6As2 | 15.836 | 8 | −59.46528 | −0.003 | 0.0033 |
| VASP | r2scan+rvv10 | 600 | Li6As2 | 15.836 | 24 | −59.50529 | −0.176 | 0.0012 |
| VASP | r2scan+rvv10 (spin) | 500 | Li3Hg1 | 17.050 | 12 | −61.99606 |  | 0.0000 |
| VASP | r2scan+rvv10 | 600 | Li3Hg1 | 17.019 | 18 | −61.98620 | 0.031 | 0.0000 |
| VASP | r2scan+rvv10 | 600 | Li3Hg1 | 17.032 | 18 | −61.98630 | 0.006 | 0.0000 |
| VASP | r2scan+rvv10 | 600 | Li3Hg1 | 17.032 | 163 | −61.97760 | −0.168 | 0.0000 |
| VASP | r2scan+rvv10 (spin) | 500 | Li2S1 | 15.193 | 10 | −20.48585 |  | 0.0000 |
| VASP | r2scan+rvv10 | 600 | Li2S1 | 15.218 | 8 | −20.48852 | 0.004 | 0.0000 |
| VASP | r2scan+rvv10 | 600 | Li2S1 | 15.218 | 22 | −20.49586 | −0.152 | 0.0000 |
| VASP | r2scan+rvv10 (spin) | 500 | K1 | 78.046 | 8 | −8.09404 |  | 0.0000 |
| VASP | r2scan+rvv10 (spin) | 600 | K1 | 75.119 | 16 | −8.14689 | 0.005 | 0.0000 |
| VASP | r2scan+rvv10 (spin) | 600 | K1 | 75.105 | 16 | −8.14689 | 0.002 | 0.0000 |
| VASP | r2scan+rvv10 | 600 | K1 | 75.119 | 56 | −8.15328 | −0.009 | 0.0000 |
| VASP | r2scan+rvv10 (spin) | 500 | Rb1 | 95.681 | 12 | −15.84142 |  | 0.0000 |
| VASP | r2scan+rvv10 | 600 | Rb1 | 92.631 | 27 | −15.85300 | 0.000 | 0.0000 |
| VASP | r2scan+rvv10 | 600 | Rb1 | 92.631 | 126 | −15.86343 | −0.000 | 0.0000 |
